# A shear to the peak of the stress for F1-1: Zn4Cu5Si2

Its self-consistent runs, the preliminary ones and those for corrections included. Energies and band edges depend on the cutoff and k-points, and different programs and functionals share no zero
| Program | Functional | Cutoff (eV) | Cell | Å³/atom | k-points | Energy (eV) | Pressure (GPa) | Largest force (eV/Å) |
| --- | --- | --- | --- | --- | --- | --- | --- | --- |
| Our DFT code | r2scan+rvv10 | 500 | Cu10Zn8Si4 | 12.665 | 48 | −95454.11230 | −0.000 | 0.0021 |
| Our DFT code | r2scan+rvv10 | 500 | Cu10Zn8Si4 | 12.665 | 99 | −95454.10231 | 0.001 | 0.0141 |
| Our DFT code | r2scan+rvv10 | 500 | Cu10Zn8Si4 | 12.665 | 122 | −95454.09787 | 0.097 | 0.0002 |
| Our DFT code | r2scan+rvv10 | 500 | Cu10Zn8Si4 | 12.792 | 122 | −95454.08139 | −1.183 | 0.0003 |
| Our DFT code | r2scan+rvv10 | 500 | Cu10Zn8Si4 | 12.792 | 122 | −95454.08114 | −1.274 | 0.0012 |
| Our DFT code | r2scan+rvv10 | 500 | Cu10Zn8Si4 | 12.792 | 122 | −95454.08232 | −1.178 | 0.0003 |
| Our DFT code | r2scan+rvv10 | 500 | Cu10Zn8Si4 | 12.665 | 122 | −95454.09051 | 0.138 | 0.0016 |
| Our DFT code | r2scan+rvv10 | 500 | Cu10Zn8Si4 | 12.665 | 122 | −95454.08915 | 0.076 | 0.0011 |
| Our DFT code | r2scan+rvv10 | 500 | Cu10Zn8Si4 | 12.677 | 122 | −95454.09838 | 0.000 | 0.0012 |
| Our DFT code | r2scan+rvv10 | 500 | Cu10Zn8Si4 | 12.710 | 122 | −95454.05319 | 0.027 | 0.0001 |
| Our DFT code | r2scan+rvv10 | 500 | Cu10Zn8Si4 | 12.711 | 122 | −95454.05368 | −0.005 | 0.0008 |
| Our DFT code | r2scan+rvv10 | 500 | Cu10Zn8Si4 | 12.710 | 122 | −95454.05367 | 0.001 | 0.0012 |
| Our DFT code | r2scan+rvv10 | 500 | Cu10Zn8Si4 | 12.688 | 122 | −95454.08666 | 0.005 | 0.0017 |
| Our DFT code | r2scan+rvv10 | 500 | Cu10Zn8Si4 | 12.688 | 122 | −95454.08673 | −0.001 | 0.0020 |
| Our DFT code | r2scan+rvv10 | 500 | Cu10Zn8Si4 | 12.699 | 122 | −95454.07135 | 0.001 | 0.0004 |
| Our DFT code | r2scan+rvv10 | 500 | Cu10Zn8Si4 | 12.699 | 122 | −95454.07137 | −0.000 | 0.0015 |
| Our DFT code | r2scan+rvv10 | 500 | Cu10Zn8Si4 | 12.710 | 122 | −95454.05362 | 0.003 | 0.0005 |
| Our DFT code | r2scan+rvv10 | 500 | Cu10Zn8Si4 | 12.711 | 122 | −95454.05367 | −0.001 | 0.0010 |
| Our DFT code | r2scan+rvv10 | 500 | Cu10Zn8Si4 | 12.722 | 122 | −95454.03526 | −0.008 | 0.0000 |
| Our DFT code | r2scan+rvv10 | 500 | Cu10Zn8Si4 | 12.722 | 122 | −95454.03534 | −0.002 | 0.0011 |
| Our DFT code | r2scan+rvv10 | 500 | Cu10Zn8Si4 | 12.733 | 122 | −95454.01532 | −0.016 | 0.0007 |
| Our DFT code | r2scan+rvv10 | 500 | Cu10Zn8Si4 | 12.732 | 122 | −95454.01538 | 0.004 | 0.0014 |
| Our DFT code | r2scan+rvv10 | 500 | Cu10Zn8Si4 | 12.742 | 122 | −95453.99174 | 0.009 | 0.0010 |
| Our DFT code | r2scan+rvv10 | 500 | Cu10Zn8Si4 | 12.743 | 122 | −95453.99186 | 0.002 | 0.0019 |
| Our DFT code | r2scan+rvv10 | 500 | Cu10Zn8Si4 | 12.754 | 122 | −95453.96412 | 0.007 | 0.0011 |
| Our DFT code | r2scan+rvv10 | 500 | Cu10Zn8Si4 | 12.755 | 122 | −95453.96427 | 0.001 | 0.0014 |
| Our DFT code | r2scan+rvv10 | 500 | Cu10Zn8Si4 | 12.767 | 122 | −95453.93155 | 0.014 | 0.0007 |
| Our DFT code | r2scan+rvv10 | 500 | Cu10Zn8Si4 | 12.768 | 122 | −95453.93149 | 0.001 | 0.0018 |
| Our DFT code | r2scan+rvv10 | 500 | Cu10Zn8Si4 | 12.781 | 122 | −95453.89243 | 0.013 | 0.0021 |
| Our DFT code | r2scan+rvv10 | 500 | Cu10Zn8Si4 | 12.782 | 122 | −95453.89234 | −0.003 | 0.0014 |
| Our DFT code | r2scan+rvv10 | 500 | Cu10Zn8Si4 | 12.795 | 122 | −95453.84733 | −0.003 | 0.0021 |
| Our DFT code | r2scan+rvv10 | 500 | Cu10Zn8Si4 | 12.809 | 122 | −95453.79741 | −0.007 | 0.0007 |
| Our DFT code | r2scan+rvv10 | 500 | Cu10Zn8Si4 | 12.808 | 122 | −95453.79769 | −0.002 | 0.0023 |
| Our DFT code | r2scan+rvv10 | 500 | Cu10Zn8Si4 | 12.858 | 122 | −95453.59817 | −0.026 | 0.0004 |
| Our DFT code | r2scan+rvv10 | 500 | Cu10Zn8Si4 | 12.855 | 122 | −95453.59861 | 0.005 | 0.0006 |
| Our DFT code | r2scan+rvv10 | 500 | Cu10Zn8Si4 | 12.898 | 122 | −95453.37618 | −0.004 | 0.0011 |
| Our DFT code | r2scan+rvv10 | 500 | Cu10Zn8Si4 | 12.898 | 122 | −95453.37589 | 0.003 | 0.0010 |
| Our DFT code | r2scan+rvv10 | 500 | Cu10Zn8Si4 | 12.939 | 122 | −95453.15792 | −0.079 | 0.0014 |
| Our DFT code | r2scan+rvv10 | 500 | Cu10Zn8Si4 | 12.930 | 122 | −95453.16122 | −0.005 | 0.0005 |
| Our DFT code | r2scan+rvv10 | 500 | Cu10Zn8Si4 | 12.930 | 122 | −95453.16174 | 0.002 | 0.0018 |
| Our DFT code | r2scan+rvv10 | 500 | Cu10Zn8Si4 | 12.876 | 122 | −95453.49458 | 0.006 | 0.0005 |
| Our DFT code | r2scan+rvv10 | 500 | Cu10Zn8Si4 | 12.914 | 122 | −95453.26640 | 0.008 | 0.0016 |
| Our DFT code | r2scan+rvv10 | 500 | Cu10Zn8Si4 | 12.915 | 122 | −95453.26633 | 0.001 | 0.0007 |
| Our DFT code | r2scan+rvv10 | 500 | Cu10Zn8Si4 | 12.906 | 122 | −95453.31919 | 0.006 | 0.0007 |
